# Excerpts of the DFT runs: MnSn4HN3

Calculated with VASP (r²SCAN+rVV10).

The nominal charges in MnSn4HN3 are Mn +2, Sn +2, H -1 and N -3.

VASP, the last line of OSZICAR for every state that had DFT:
polymorph F1, state F1-1, 9 atoms: 1 F= -.14412432E+03 E0= -.14411899E+03  d E =-.106524E-01  mag=     4.6448
    E0 / atoms = -144.11899 / 9 = -16.01322 eV
polymorph F3, state F3-66, 54 atoms: 1 F= -.86439149E+03 E0= -.86437246E+03  d E =-.380759E-01  mag=    28.0443
    E0 / atoms = -864.37246 / 54 = -16.00690 eV
polymorph F1, state F1-3, 36 atoms: 1 F= -.57623190E+03 E0= -.57621436E+03  d E =-.350775E-01  mag=    18.9445
    E0 / atoms = -576.21436 / 36 = -16.00595 eV
polymorph F2, state F2-1, 54 atoms: 1 F= -.86424551E+03 E0= -.86422871E+03  d E =-.335953E-01  mag=    29.2805
    E0 / atoms = -864.22871 / 54 = -16.00424 eV
polymorph F2, state F3-1, 54 atoms: 1 F= -.86424444E+03 E0= -.86422782E+03  d E =-.332314E-01  mag=    29.3179
    E0 / atoms = -864.22782 / 54 = -16.00422 eV
polymorph F1, state F1-6, 18 atoms: 1 F= -.28806226E+03 E0= -.28806218E+03  d E =-.171160E-03  mag=     9.9961
    E0 / atoms = -288.06218 / 18 = -16.00345 eV
polymorph F3-3, state F3-3, 54 atoms: 1 F= -.86418274E+03 E0= -.86416791E+03  d E =-.296514E-01  mag=    29.2053
    E0 / atoms = -864.16791 / 54 = -16.00311 eV
polymorph F3, state F3-4, 54 atoms: 1 F= -.86416366E+03 E0= -.86414388E+03  d E =-.395540E-01  mag=    28.5412
    E0 / atoms = -864.14388 / 54 = -16.00266 eV
polymorph F2, state F2-8, 54 atoms: 1 F= -.86412345E+03 E0= -.86410582E+03  d E =-.352602E-01  mag=    28.9587
    E0 / atoms = -864.10582 / 54 = -16.00196 eV
polymorph F3, state F3-175, 54 atoms: 1 F= -.86411027E+03 E0= -.86408810E+03  d E =-.443349E-01  mag=    28.0102
    E0 / atoms = -864.08810 / 54 = -16.00163 eV
polymorph F2, state F2-22, 54 atoms: 1 F= -.86403710E+03 E0= -.86401470E+03  d E =-.447957E-01  mag=    28.4682
    E0 / atoms = -864.01470 / 54 = -16.00027 eV
polymorph F3, state F3-12, 54 atoms: 1 F= -.86403019E+03 E0= -.86401018E+03  d E =-.400247E-01  mag=    28.5798
    E0 / atoms = -864.01018 / 54 = -16.00019 eV
polymorph S429, state S429, 18 atoms: 1 F= -.28797890E+03 E0= -.28796954E+03  d E =-.187100E-01  mag=     9.4980
    E0 / atoms = -287.96954 / 18 = -15.99831 eV
polymorph S504, state S504, 18 atoms: 1 F= -.28794556E+03 E0= -.28793673E+03  d E =-.176618E-01  mag=     9.2827
    E0 / atoms = -287.93673 / 18 = -15.99648 eV
polymorph F2, state F2-92, 54 atoms: 1 F= -.86371699E+03 E0= -.86369425E+03  d E =-.454879E-01  mag=    28.9304
    E0 / atoms = -863.69425 / 54 = -15.99434 eV
polymorph S1685, state S1685, 18 atoms: 1 F= -.28726052E+03 E0= -.28725276E+03  d E =-.155105E-01  mag=     8.2329
    E0 / atoms = -287.25276 / 18 = -15.95849 eV
polymorph S1686, state S1686, 18 atoms: 1 F= -.28724329E+03 E0= -.28723376E+03  d E =-.190745E-01  mag=     8.2373
    E0 / atoms = -287.23376 / 18 = -15.95743 eV
polymorph S1680, state S1680, 36 atoms: 1 F= -.57436311E+03 E0= -.57434586E+03  d E =-.345098E-01  mag=    15.0963
    E0 / atoms = -574.34586 / 36 = -15.95405 eV
polymorph S2103, state S2103, 27 atoms: 1 F= -.42994024E+03 E0= -.42992061E+03  d E =-.392519E-01  mag=    12.1000
    E0 / atoms = -429.92061 / 27 = -15.92299 eV
polymorph F1, state F1-SQS, 36 atoms: 1 F= -.57284619E+03 E0= -.57282523E+03  d E =-.419112E-01  mag=    18.7586
    E0 / atoms = -572.82523 / 36 = -15.91181 eV

VASP's OSZICAR for state F1-1:
       N       E                     dE             d eps       ncg     rms          rms(c)
DAV:   1     0.147345998591E+04    0.14735E+04   -0.28153E+04 33248   0.106E+04
DAV:   2     0.440023341545E+03   -0.10334E+04   -0.95403E+03 36076   0.231E+03
DAV:   3    -0.253459614544E+02   -0.46537E+03   -0.44607E+03 39364   0.730E+02
DAV:   4    -0.148611988385E+03   -0.12327E+03   -0.11991E+03 40592   0.510E+02
DAV:   5    -0.172284701847E+03   -0.23673E+02   -0.23197E+02 41274   0.269E+02
DAV:   6    -0.175590667501E+03   -0.33060E+01   -0.32511E+01 41166   0.123E+02    0.408E+01
DAV:   7    -0.147390156510E+03    0.28201E+02   -0.11566E+02 38520   0.176E+02    0.243E+01
DAV:   8    -0.143412965565E+03    0.39772E+01   -0.46345E+01 40680   0.139E+02    0.133E+01
DAV:   9    -0.143653469169E+03   -0.24050E+00   -0.40193E+00 41576   0.299E+01    0.110E+01
DAV:  10    -0.144051037529E+03   -0.39757E+00   -0.14404E+00 41760   0.301E+01    0.629E+00
DAV:  11    -0.144094135354E+03   -0.43098E-01   -0.43383E-01 41600   0.157E+01    0.346E+00
DAV:  12    -0.144134129825E+03   -0.39994E-01   -0.11878E-01 39408   0.909E+00    0.143E+00
DAV:  13    -0.144124401415E+03    0.97284E-02   -0.41001E-02 41472   0.467E+00    0.709E-01
DAV:  14    -0.144124435782E+03   -0.34366E-04   -0.13933E-02 41088   0.269E+00    0.310E-01
DAV:  15    -0.144124147441E+03    0.28834E-03   -0.56295E-03 40496   0.194E+00    0.245E-01
DAV:  16    -0.144124377512E+03   -0.23007E-03   -0.14368E-03 41608   0.955E-01    0.897E-02
DAV:  17    -0.144124321837E+03    0.55675E-04   -0.59888E-04 41296   0.570E-01    0.429E-02
DAV:  18    -0.144124321432E+03    0.40512E-06   -0.78331E-05 31560   0.178E-01    0.225E-02
DAV:  19    -0.144124323840E+03   -0.24075E-05   -0.49786E-05 30576   0.185E-01    0.196E-02
DAV:  20    -0.144124320049E+03    0.37903E-05   -0.90577E-06 21528   0.852E-02    0.793E-03
DAV:  21    -0.144124316023E+03    0.40265E-05   -0.32632E-06 16704   0.522E-02    0.350E-03
DAV:  22    -0.144124316658E+03   -0.63481E-06   -0.42314E-06 17176   0.408E-02
   1 F= -.14412432E+03 E0= -.14411899E+03  d E =-.106524E-01  mag=     4.6448

VASP's OUTCAR for state F1-1, positions and forces, with the atoms in the order H N N N Mn Sn Sn Sn Sn:
 POSITION                                       TOTAL-FORCE (eV/Angst)
 -----------------------------------------------------------------------------------
     -4.27339      0.00000     -1.96055         0.001352     -0.000000     -0.007207
     -1.45527      0.00000     -7.24132        -0.012182     -0.000000     -0.053038
     -3.72174      0.00000     -1.09028        -0.000646     -0.000000      0.023221
      0.95933     -1.68885     -8.94857        -0.008584     -0.000000      0.002967
      2.14935      0.00000     -8.86126         0.023822     -0.000000      0.006370
     -2.43414     -1.68885     -1.37568        -0.014921     -0.000000      0.000143
     -0.12424     -1.68885     -7.10591        -0.042331      0.000000      0.032460
     -2.77308      0.00000     -5.46459        -0.023996     -0.000000      0.013594
     -0.79089     -1.68885     -3.80354         0.077485      0.000000     -0.018510
 -----------------------------------------------------------------------------------
    total drift:                                0.002948     -0.000000      0.005458
